# A search for the easiest hydrolysis for F1-1: ScTl8FeBr12Cl2

Its self-consistent runs, the preliminary ones and those for corrections included. Energies and band edges depend on the cutoff and k-points, and different programs and functionals share no zero
| Program | Functional | Cutoff (eV) | Cell | Å³/atom | k-points | Energy (eV) | Pressure (GPa) | Largest force (eV/Å) |
| --- | --- | --- | --- | --- | --- | --- | --- | --- |
| VASP | r2scan+rvv10 (spin) | 500 | Fe2Br6 | 29.284 | 5 | −114.13127 |  | 0.0897 |
| VASP | r2scan+rvv10 (spin) | 600 | Fe2Br6 | 27.359 | 4 | −114.30814 | −0.011 | 0.0051 |
| VASP | r2scan+rvv10 | 500 | Fe2Br6 | 27.359 | 5 | −110.55025 |  | 1.2240 |
| VASP | r2scan+rvv10 (spin) | 500 | Fe2Br6 | 27.359 | 5 | −114.18080 |  | 0.0114 |
| VASP | r2scan+rvv10 (spin) | 500 | Fe2Br6 | 27.359 | 5 | −114.19061 |  | 0.0589 |
| VASP | r2scan+rvv10 (spin) | 500 | Fe4Br12 | 27.359 | 4 | −228.40699 |  | 0.0177 |
| VASP | r2scan+rvv10 (spin) | 500 | Fe2Br6 | 27.359 | 8 | −114.18058 |  | 0.0116 |
| VASP | r2scan+rvv10 (spin) | 500 | Fe4Br12 | 27.359 | 4 | −228.37706 |  | 0.0552 |
| VASP | r2scan+rvv10 (spin) | 600 | Fe4Br12 | 27.359 | 10 | −228.66601 | −0.036 | 0.0141 |
| VASP | r2scan+rvv10 (spin) | 500 | Tl1Br1 | 32.160 | 10 | −67.58338 |  | 0.0000 |
| VASP | r2scan+rvv10 | 600 | Tl1Br1 | 30.655 | 8 | −67.60516 | 0.065 | 0.0000 |
| VASP | r2scan+rvv10 | 600 | Tl1Br1 | 30.655 | 28 | −67.59419 | 0.182 | 0.0000 |
| VASP | r2scan+rvv10 (spin) | 500 | Tl6Sc2Br12 | 32.253 | 5 | −527.13344 |  | 0.0698 |
| VASP | r2scan+rvv10 | 600 | Tl6Sc2Br12 | 31.008 | 4 | −527.20849 | 0.064 | 0.0088 |
| VASP | r2scan+rvv10 | 600 | Tl6Sc2Br12 | 31.008 | 9 | −527.23983 | 0.040 | 0.0111 |
| VASP | r2scan+rvv10 (spin) | 500 | Tl4Fe4Cl16 | 31.522 | 5 | −391.67485 |  | 0.0984 |
| VASP | r2scan+rvv10 (spin) | 600 | Tl4Fe4Cl16 | 28.402 | 5 | −392.27037 | 0.023 | 0.0128 |
| VASP | r2scan+rvv10 | 500 | Tl4Fe4Cl16 | 28.402 | 5 | −379.66244 |  | 0.9891 |
| VASP | r2scan+rvv10 (spin) | 500 | Tl4Fe4Cl16 | 28.402 | 5 | −391.96419 |  | 0.0131 |
| VASP | r2scan+rvv10 (spin) | 500 | Tl4Fe4Cl16 | 28.402 | 5 | −391.98691 |  | 0.0171 |
| VASP | r2scan+rvv10 (spin) | 500 | Tl4Fe4Cl16 | 28.402 | 5 | −391.99299 |  | 0.0153 |
| VASP | r2scan+rvv10 (spin) | 600 | Tl4Fe4Cl16 | 28.402 | 12 | −392.30175 | 0.335 | 0.0113 |
| VASP | r2scan+rvv10 | 600 | O1H2 | 650.000 | 1 | −15.06425 | −0.002 | 0.0013 |
| VASP | r2scan+rvv10 | 600 | O1H2 | 650.000 | 1 | −15.06427 | −0.002 | 0.0012 |
| VASP | r2scan+rvv10 | 600 | H1Br1 | 975.000 | 1 | −16.70240 | −0.000 | 0.0005 |
| VASP | r2scan+rvv10 (spin) | 500 | Sc4H12O12 | 8.777 | 6 | −223.10344 |  | 0.2226 |
| VASP | r2scan+rvv10 | 600 | Sc4H12O12 | 8.536 | 6 | −223.23280 | 0.156 | 0.0239 |
| VASP | r2scan+rvv10 | 600 | Sc4H12O12 | 8.536 | 23 | −223.23287 | −0.034 | 0.0247 |
| VASP | r2scan+rvv10 (spin) | 500 | Tl6Sc2Cl12 | 28.131 | 5 | −446.91827 |  | 0.0539 |
| VASP | r2scan+rvv10 | 600 | Tl6Sc2Cl12 | 27.019 | 5 | −447.03271 | 0.059 | 0.0052 |
| VASP | r2scan+rvv10 | 600 | Tl6Sc2Cl12 | 27.019 | 12 | −447.03579 | 0.103 | 0.0045 |
| VASP | r2scan+rvv10 (spin) | 500 | Br8Fe3 | 34.688 | 8 | −157.32634 |  | 0.1524 |
| VASP | r2scan+rvv10 (spin) | 600 | Br8Fe3 | 29.387 | 8 | −157.75157 | −0.004 | 0.0130 |
| VASP | r2scan+rvv10 (spin) | 600 | Br8Fe3 | 29.380 | 8 | −157.75156 | −0.011 | 0.0029 |
| VASP | r2scan+rvv10 (spin) | 600 | Br8Fe3 | 29.380 | 24 | −157.75191 | 0.044 | 0.0028 |
| VASP | r2scan+rvv10 | 500 | Br8Fe3 | 29.380 | 12 | −150.27601 |  | 1.3225 |
| VASP | r2scan+rvv10 (spin) | 500 | Br8Fe3 | 29.380 | 12 | −157.55454 |  | 0.0077 |
| VASP | r2scan+rvv10 (spin) | 500 | Br8Fe3 | 29.380 | 12 | −157.45128 |  | 0.1700 |
| VASP | r2scan+rvv10 (spin) | 500 | Br16Fe6 | 29.380 | 8 | −315.32896 |  | 0.1532 |
| VASP | r2scan+rvv10 (spin) | 500 | Br8Fe3 | 29.380 | 13 | −157.55489 |  | 0.0102 |
| VASP | r2scan+rvv10 (spin) | 500 | Br8Fe3 | 29.380 | 12 | −157.53047 |  | 0.4490 |
| VASP | r2scan+rvv10 (spin) | 500 | Br16Fe6 | 29.380 | 6 | −315.36685 |  | 0.1505 |
| VASP | r2scan+rvv10 (spin) | 500 | Br16Fe6 | 29.380 | 6 | −314.87148 |  | 0.1401 |
| VASP | r2scan+rvv10 (spin) | 600 | Br16Fe6 | 29.030 | 4 | −315.77391 | 0.029 | 0.0186 |
| VASP | r2scan+rvv10 (spin) | 600 | Br16Fe6 | 29.058 | 6 | −315.78266 | −0.013 | 0.0042 |
| VASP | r2scan+rvv10 (spin) | 600 | Br16Fe6 | 29.058 | 13 | −315.78279 | 0.073 | 0.0044 |
| VASP | r2scan+rvv10 (spin) | 500 | Br8Fe3 | 34.688 | 13 | −157.32563 |  | 0.1520 |
| VASP | r2scan+rvv10 (spin) | 500 | Br8Fe3 | 34.688 | 13 | −157.25616 |  | 0.1159 |
| VASP | r2scan+rvv10 (spin) | 500 | Br16Fe6 | 34.688 | 8 | −314.86431 |  | 0.1633 |
| VASP | r2scan+rvv10 (spin) | 500 | Tl8Br16 | 37.199 | 5 | −647.00908 |  | 0.0577 |
| VASP | r2scan+rvv10 | 600 | Tl8Br16 | 35.322 | 4 | −647.14169 | 0.001 | 0.0050 |
| VASP | r2scan+rvv10 | 600 | Tl8Br16 | 35.322 | 10 | −647.15024 | 0.009 | 0.0083 |
| VASP | r2scan+rvv10 (spin) | 500 | Sc4Tl6Cl18 | 27.551 | 3 | −528.32509 |  | 0.0613 |
| VASP | r2scan+rvv10 | 600 | Sc4Tl6Cl18 | 26.271 | 2 | −528.52094 | 0.016 | 0.0053 |
| VASP | r2scan+rvv10 | 600 | Sc4Tl6Cl18 | 26.271 | 8 | −528.53525 | 0.051 | 0.0069 |
| VASP | r2scan+rvv10 (spin) | 500 | Fe6Br18 | 28.708 | 3 | −342.37186 |  | 0.1854 |
| VASP | r2scan+rvv10 (spin) | 600 | Fe6Br18 | 27.447 | 3 | −342.89350 | 0.038 | 0.0124 |
| VASP | r2scan+rvv10 (spin) | 600 | Fe6Br18 | 27.447 | 14 | −342.90688 | 0.043 | 0.0099 |
| VASP | r2scan+rvv10 | 500 | Fe6Br18 | 27.447 | 4 | −331.65149 |  | 1.2241 |
| VASP | r2scan+rvv10 (spin) | 500 | Fe6Br18 | 27.447 | 4 | −342.51620 |  | 0.0138 |
| VASP | r2scan+rvv10 (spin) | 500 | Fe6Br18 | 27.447 | 4 | −342.53520 |  | 0.0629 |
| VASP | r2scan+rvv10 (spin) | 500 | Fe6Br18 | 27.447 | 4 | −342.56292 |  | 0.0216 |
| VASP | r2scan+rvv10 (spin) | 500 | Fe6Br18 | 27.447 | 4 | −342.54144 |  | 0.0646 |
| VASP | r2scan+rvv10 (spin) | 500 | Fe6Br18 | 27.447 | 4 | −342.53972 |  | 0.0651 |
| VASP | r2scan+rvv10 (spin) | 600 | Fe6Br18 | 27.447 | 9 | −342.95371 | −0.008 | 0.0189 |
| VASP | r2scan+rvv10 (spin) | 500 | Fe2Cl6 | 23.639 | 5 | −72.81501 |  | 1.9935 |
| VASP | r2scan+rvv10 (spin) | 600 | Fe2Cl6 | 23.026 | 5 | −74.01591 | −0.013 | 0.0033 |
| VASP | r2scan+rvv10 (spin) | 600 | Fe2Cl6 | 22.820 | 6 | −74.01531 | −0.069 | 0.0135 |
| VASP | r2scan+rvv10 | 500 | Fe2Cl6 | 22.820 | 5 | −70.12626 |  | 1.3808 |
| VASP | r2scan+rvv10 (spin) | 500 | Fe2Cl6 | 22.820 | 5 | −73.87416 |  | 0.0110 |
| VASP | r2scan+rvv10 (spin) | 500 | Fe2Cl6 | 22.820 | 5 | −73.87374 |  | 0.0900 |
| VASP | r2scan+rvv10 (spin) | 500 | Fe4Cl12 | 22.820 | 4 | −147.77138 |  | 0.0050 |
| VASP | r2scan+rvv10 (spin) | 500 | Fe2Cl6 | 22.820 | 8 | −73.87243 |  | 0.0114 |
| VASP | r2scan+rvv10 (spin) | 500 | Fe4Cl12 | 22.820 | 4 | −147.74106 |  | 0.0888 |
| VASP | r2scan+rvv10 (spin) | 600 | Fe2Cl6 | 22.820 | 19 | −74.01716 | −0.228 | 0.0920 |
| VASP | r2scan+rvv10 (spin) | 600 | Fe4Cl12 | 22.820 | 10 | −148.06090 | 0.003 | 0.0102 |
| VASP | r2scan+rvv10 (spin) | 500 | Fe2Cl6 | 23.639 | 15 | −72.81536 |  | 1.9939 |
| VASP | r2scan+rvv10 (spin) | 500 | Fe2Cl6 | 23.639 | 15 | −72.89613 |  | 1.8177 |
| VASP | r2scan+rvv10 (spin) | 500 | Fe4Cl12 | 23.639 | 9 | −145.63544 |  | 1.9980 |
| VASP | r2scan+rvv10 (spin) | 500 | Fe2Cl6 | 23.639 | 18 | −72.81483 |  | 1.9933 |
| VASP | r2scan+rvv10 (spin) | 600 | Fe4Cl12 | 22.793 | 4 | −148.06035 | 0.010 | 0.0061 |
| VASP | r2scan+rvv10 (spin) | 600 | Fe4Cl12 | 22.732 | 4 | −148.05904 | −0.026 | 0.0073 |
